# More states and competing phases in DFT: Lu2Cr3I12F3

DFT here is VASP in r²SCAN+rVV10.

S9, as DFT relaxed it:
P1; a 10.514, b 11.749, c 12.490, α 80.2, β 75.5, γ 68.5
Lu 0.922 0.621 0.914
Lu 0.911 0.949 0.910
Lu 0.081 0.063 0.085
Lu 0.079 0.363 0.081
Cr 0.294 0.435 0.295
Cr 0.304 0.774 0.294
Cr 0.504 0.832 0.501
Cr 0.496 0.170 0.500
Cr 0.699 0.231 0.700
Cr 0.708 0.563 0.701
I 0.155 0.723 0.858
I 0.685 0.537 0.929
I 0.326 0.829 0.067
I 0.485 0.144 0.724
I 0.317 0.450 0.070
I 0.676 0.185 0.926
I 0.498 0.212 0.278
I 0.900 0.333 0.674
I 0.516 0.860 0.277
I 0.493 0.543 0.262
I 0.106 0.667 0.320
I 0.508 0.788 0.722
I 0.861 0.941 0.153
I 0.704 0.265 0.476
I 0.696 0.945 0.471
I 0.303 0.056 0.538
I 0.101 0.001 0.325
I 0.909 0.007 0.670
I 0.075 0.348 0.324
I 0.925 0.650 0.672
I 0.714 0.611 0.477
I 0.508 0.459 0.729
I 0.287 0.392 0.519
I 0.297 0.737 0.518
F 0.814 0.812 0.938
F 0.206 0.179 0.036
F 0.949 0.250 0.114
F 0.923 0.545 0.083
F 0.074 0.437 0.913
F 0.050 0.039 0.929
Lu has 6 I/F at 2.13–3.02 Å; Cr has 6 I at 2.71–2.77 Å.

The relaxation of S9 on the coarser k-mesh, printed by the script:
step   energy/eV  volume/Å³  force/(eV/Å)  pressure/GPa  cycles
   1  -909.01437   1353.745        0.2703         0.774      28
   2  -909.03884   1380.947        0.2945          0.46      22
   3   -909.0773   1385.212        0.1471        -0.101      20
   4  -909.06168   1377.272         0.197         0.082      19
   5  -909.08318   1385.999        0.0645        -0.002      20
   6  -909.08224   1386.459         0.078        -0.017      27
   7  -909.08319   1385.999        0.0637         0.011      24
   8  -909.06411   1413.844        0.0965        -0.193      18
   9  -909.06749    1385.19        0.2014        -0.023      17
  10  -909.08516   1385.765        0.0701        -0.027      20
  11  -909.08395   1381.493        0.0557         0.022      26
  12  -909.08691   1384.453        0.0141         0.006      21

VASP's OSZICAR for S9, on the final 3×2×2 k-mesh:
       N       E                     dE             d eps       ncg     rms          rms(c)
DAV:   1     0.904029924137E+04    0.90403E+04   -0.11899E+05 12976   0.329E+03
DAV:   2     0.306056719207E+04   -0.59797E+04   -0.52403E+04 10688   0.150E+03
DAV:   3     0.802538553451E+02   -0.29803E+04   -0.28354E+04 12928   0.733E+02
DAV:   4    -0.789283305341E+03   -0.86954E+03   -0.81445E+03 15136   0.419E+02
DAV:   5    -0.980434562575E+03   -0.19115E+03   -0.18365E+03 15360   0.253E+02
DAV:   6    -0.100959222194E+04   -0.29158E+02   -0.28049E+02 15544   0.759E+01    0.518E+01
DAV:   7    -0.902885948426E+03    0.10671E+03   -0.17563E+02 14272   0.896E+01    0.296E+01
DAV:   8    -0.906727576861E+03   -0.38416E+01   -0.46542E+01 15408   0.357E+01    0.217E+01
DAV:   9    -0.908001136845E+03   -0.12736E+01   -0.15526E+01 14616   0.375E+01    0.137E+01
DAV:  10    -0.908613247570E+03   -0.61211E+00   -0.91958E+00 15088   0.219E+01    0.741E+00
DAV:  11    -0.909004963227E+03   -0.39172E+00   -0.43299E+00 13912   0.147E+01    0.534E+00
DAV:  12    -0.908988749997E+03    0.16213E-01   -0.20090E+00 14136   0.158E+01    0.221E+00
DAV:  13    -0.909102962539E+03   -0.11421E+00   -0.11813E+00 14000   0.748E+00    0.161E+00
DAV:  14    -0.909127187485E+03   -0.24225E-01   -0.37248E-01 15032   0.283E+00    0.162E+00
DAV:  15    -0.909143426591E+03   -0.16239E-01   -0.11617E-01 15152   0.163E+00    0.181E+00
DAV:  16    -0.909132809739E+03    0.10617E-01   -0.43769E-02 13216   0.203E+00    0.137E+00
DAV:  17    -0.909141579770E+03   -0.87700E-02   -0.12046E-01 13144   0.210E+00    0.990E-01
DAV:  18    -0.909132172548E+03    0.94072E-02   -0.44498E-02 12176   0.253E+00    0.639E-01
DAV:  19    -0.909131252314E+03    0.92023E-03   -0.24146E-02 14176   0.791E-01    0.518E-01
DAV:  20    -0.909131308914E+03   -0.56600E-04   -0.58689E-03 14616   0.418E-01    0.448E-01
DAV:  21    -0.909130260242E+03    0.10487E-02   -0.28052E-03 12792   0.401E-01    0.330E-01
DAV:  22    -0.909129302753E+03    0.95749E-03   -0.11728E-03 13496   0.354E-01    0.174E-01
DAV:  23    -0.909128881013E+03    0.42174E-03   -0.11354E-03 13640   0.233E-01    0.823E-02
DAV:  24    -0.909128862377E+03    0.18636E-04   -0.86690E-04 10400   0.120E-01    0.683E-02
DAV:  25    -0.909128802836E+03    0.59541E-04   -0.10526E-04  8704   0.104E-01    0.594E-02
DAV:  26    -0.909128685484E+03    0.11735E-03   -0.39252E-05  7880   0.169E-01    0.313E-02
DAV:  27    -0.909128572270E+03    0.11321E-03   -0.39106E-05  7648   0.199E-01    0.152E-02
DAV:  28    -0.909128564783E+03    0.74869E-05   -0.17491E-04  9200   0.582E-02    0.164E-02
DAV:  29    -0.909128577307E+03   -0.12524E-04   -0.56956E-05  7952   0.546E-02    0.142E-02
DAV:  30    -0.909128581173E+03   -0.38664E-05   -0.95403E-06  5944   0.390E-02
   1 F= -.90912858E+03 E0= -.90912858E+03  d E =-.294673E-41  mag=    18.0000

S10, as DFT relaxed it:
P1; a 10.307, b 11.743, c 12.696, α 81.1, β 76.2, γ 68.3
Lu 0.091 0.542 0.071
Lu 0.105 0.837 0.068
Lu 0.926 0.124 0.898
Lu 0.927 0.446 0.907
Cr 0.305 0.913 0.290
Cr 0.303 0.256 0.288
Cr 0.717 0.716 0.692
Cr 0.716 0.053 0.689
Cr 0.508 0.317 0.491
Cr 0.512 0.652 0.492
I 0.446 0.805 0.652
I 0.654 0.880 0.842
I 0.442 0.153 0.652
I 0.230 0.007 0.908
I 0.995 0.973 0.713
I 0.238 0.405 0.451
I 0.791 0.884 0.541
I 0.432 0.485 0.641
I 0.241 0.752 0.454
I 0.998 0.610 0.719
I 0.783 0.564 0.531
I 0.389 0.748 0.133
I 0.588 0.484 0.342
I 0.223 0.087 0.435
I 0.026 0.370 0.259
I 0.779 0.216 0.527
I 0.571 0.163 0.332
I 0.377 0.085 0.140
I 0.577 0.816 0.330
I 0.029 0.988 0.258
I 0.635 0.208 0.853
I 0.816 0.285 0.082
I 0.636 0.560 0.857
I 0.382 0.414 0.122
F 0.128 0.419 0.947
F 0.978 0.284 0.826
F 0.892 0.573 0.027
F 0.016 0.705 0.160
F 0.923 0.967 0.011
F 0.162 0.683 0.972
Lu has 6 I/F at 2.13–3.03 Å; Cr has 6 I at 2.72–2.78 Å.

The relaxation of S10 on the coarser k-mesh, printed by the script:
step   energy/eV  volume/Å³  force/(eV/Å)  pressure/GPa  cycles
   1  -909.05735   1358.051        0.2746         0.712      28
   2  -909.07334   1385.336        0.2856         0.507      20
   3  -909.11779   1387.742        0.0924        -0.095      19
   4   -909.1167   1383.495        0.1101        -0.077      18
   5  -909.12205   1382.978        0.0331         0.001      15

VASP's OSZICAR for S10, on the final 3×2×2 k-mesh:
       N       E                     dE             d eps       ncg     rms          rms(c)
DAV:   1     0.907948078914E+04    0.90795E+04   -0.11874E+05 13048   0.330E+03
DAV:   2     0.307666125790E+04   -0.60028E+04   -0.52619E+04 10736   0.151E+03
DAV:   3     0.747338172958E+02   -0.30019E+04   -0.28527E+04 13056   0.735E+02
DAV:   4    -0.790700859513E+03   -0.86543E+03   -0.81083E+03 15092   0.418E+02
DAV:   5    -0.980967269154E+03   -0.19027E+03   -0.18284E+03 15432   0.251E+02
DAV:   6    -0.100976613573E+04   -0.28799E+02   -0.27742E+02 15576   0.743E+01    0.517E+01
DAV:   7    -0.903014635606E+03    0.10675E+03   -0.17062E+02 14240   0.895E+01    0.296E+01
DAV:   8    -0.906772393458E+03   -0.37578E+01   -0.46501E+01 15352   0.357E+01    0.217E+01
DAV:   9    -0.908043563205E+03   -0.12712E+01   -0.15583E+01 14608   0.379E+01    0.138E+01
DAV:  10    -0.908593084104E+03   -0.54952E+00   -0.88274E+00 15104   0.221E+01    0.737E+00
DAV:  11    -0.909005034692E+03   -0.41195E+00   -0.44393E+00 13936   0.150E+01    0.530E+00
DAV:  12    -0.908978572059E+03    0.26463E-01   -0.19105E+00 14160   0.157E+01    0.216E+00
DAV:  13    -0.909094252641E+03   -0.11568E+00   -0.11542E+00 14096   0.721E+00    0.160E+00
DAV:  14    -0.909118518345E+03   -0.24266E-01   -0.35534E-01 15080   0.277E+00    0.161E+00
DAV:  15    -0.909132919999E+03   -0.14402E-01   -0.10490E-01 15240   0.158E+00    0.178E+00
DAV:  16    -0.909123042149E+03    0.98779E-02   -0.38004E-02 13056   0.220E+00    0.141E+00
DAV:  17    -0.909131983175E+03   -0.89410E-02   -0.11606E-01 13200   0.230E+00    0.107E+00
DAV:  18    -0.909122621065E+03    0.93621E-02   -0.41637E-02 12128   0.291E+00    0.684E-01
DAV:  19    -0.909122379088E+03    0.24198E-03   -0.26270E-02 14528   0.754E-01    0.584E-01
DAV:  20    -0.909123047320E+03   -0.66823E-03   -0.65686E-03 13544   0.404E-01    0.567E-01
DAV:  21    -0.909120982523E+03    0.20648E-02   -0.19794E-03 10904   0.669E-01    0.446E-01
DAV:  22    -0.909118439407E+03    0.25431E-02   -0.89066E-03 12944   0.101E+00    0.122E-01
DAV:  23    -0.909119113451E+03   -0.67404E-03   -0.40067E-03 12552   0.444E-01    0.127E-01
DAV:  24    -0.909119189947E+03   -0.76496E-04   -0.12685E-03 12648   0.253E-01    0.128E-01
DAV:  25    -0.909119052556E+03    0.13739E-03   -0.67421E-04 11600   0.148E-01    0.107E-01
DAV:  26    -0.909118668127E+03    0.38443E-03   -0.29343E-04  9640   0.231E-01    0.321E-02
DAV:  27    -0.909118603647E+03    0.64480E-04   -0.48888E-04 10704   0.141E-01    0.443E-02
DAV:  28    -0.909118658968E+03   -0.55321E-04   -0.25847E-04  8944   0.120E-01    0.344E-02
DAV:  29    -0.909118672609E+03   -0.13641E-04   -0.12070E-04  8472   0.452E-02    0.301E-02
DAV:  30    -0.909118671411E+03    0.11978E-05   -0.19665E-05  6864   0.438E-02
   1 F= -.90911867E+03 E0= -.90911867E+03  d E =-.140449E-35  mag=    18.0000

S11, as DFT relaxed it:
P1; a 10.490, b 11.756, c 12.474, α 80.3, β 75.3, γ 68.3
Lu 0.109 0.026 0.127
Lu 0.110 0.353 0.121
Lu 0.278 0.466 0.298
Lu 0.268 0.767 0.294
Cr 0.486 0.837 0.501
Cr 0.493 0.174 0.500
Cr 0.698 0.234 0.702
Cr 0.691 0.570 0.702
Cr 0.890 0.630 0.908
Cr 0.897 0.967 0.907
I 0.346 0.121 0.064
I 0.698 0.194 0.924
I 0.515 0.226 0.276
I 0.678 0.544 0.926
I 0.507 0.854 0.277
I 0.866 0.584 0.137
I 0.696 0.615 0.480
I 0.873 0.942 0.136
I 0.707 0.260 0.479
I 0.685 0.944 0.469
I 0.294 0.068 0.527
I 0.906 0.011 0.683
I 0.899 0.665 0.683
I 0.892 0.345 0.665
I 0.498 0.459 0.732
I 0.277 0.397 0.537
I 0.092 0.403 0.881
I 0.268 0.748 0.535
I 0.114 0.052 0.883
I 0.087 0.737 0.878
I 0.698 0.860 0.937
I 0.481 0.793 0.725
I 0.489 0.139 0.724
I 0.323 0.483 0.055
F 0.011 0.216 0.165
F 0.404 0.581 0.269
F 0.140 0.653 0.323
F 0.109 0.950 0.296
F 0.134 0.383 0.278
F 0.261 0.841 0.126
Lu has 6 I/F at 2.14–3.03 Å; Cr has 6 I at 2.71–2.78 Å.

The relaxation of S11 on the coarser k-mesh, printed by the script:
step   energy/eV  volume/Å³  force/(eV/Å)  pressure/GPa  cycles
   1  -908.99571   1350.223        0.2826         0.775      35
   2  -909.02188    1377.36        0.2873         0.519      27
   3  -909.06489   1382.362          0.13        -0.058      19
   4  -909.05173   1377.747        0.2693        -0.059      19
   5   -909.0692   1378.032         0.029        -0.004      29

VASP's OSZICAR for S11, on the final 3×2×2 k-mesh:
       N       E                     dE             d eps       ncg     rms          rms(c)
DAV:   1     0.914554537024E+04    0.91455E+04   -0.11900E+05 12936   0.333E+03
DAV:   2     0.310415077307E+04   -0.60414E+04   -0.53518E+04 10768   0.153E+03
DAV:   3     0.977640065253E+02   -0.30064E+04   -0.28643E+04 13040   0.752E+02
DAV:   4    -0.783052237131E+03   -0.88082E+03   -0.82460E+03 15066   0.426E+02
DAV:   5    -0.979453851019E+03   -0.19640E+03   -0.18896E+03 15312   0.257E+02
DAV:   6    -0.100923007697E+04   -0.29776E+02   -0.28678E+02 15440   0.758E+01    0.520E+01
DAV:   7    -0.902522748110E+03    0.10671E+03   -0.18200E+02 14176   0.908E+01    0.298E+01
DAV:   8    -0.906639545610E+03   -0.41168E+01   -0.48664E+01 15192   0.363E+01    0.218E+01
DAV:   9    -0.907969450114E+03   -0.13299E+01   -0.16214E+01 14200   0.386E+01    0.138E+01
DAV:  10    -0.908542602125E+03   -0.57315E+00   -0.87691E+00 15088   0.216E+01    0.736E+00
DAV:  11    -0.908997290342E+03   -0.45469E+00   -0.46533E+00 13792   0.158E+01    0.527E+00
DAV:  12    -0.908967812380E+03    0.29478E-01   -0.19200E+00 13880   0.158E+01    0.218E+00
DAV:  13    -0.909084435775E+03   -0.11662E+00   -0.11016E+00 13584   0.693E+00    0.160E+00
DAV:  14    -0.909108805202E+03   -0.24369E-01   -0.36689E-01 14784   0.310E+00    0.159E+00
DAV:  15    -0.909127016712E+03   -0.18212E-01   -0.15004E-01 14960   0.176E+00    0.177E+00
DAV:  16    -0.909121650125E+03    0.53666E-02   -0.28899E-02 13368   0.183E+00    0.166E+00
DAV:  17    -0.909129618675E+03   -0.79686E-02   -0.94671E-02 12696   0.305E+00    0.148E+00
DAV:  18    -0.909126367605E+03    0.32511E-02   -0.43377E-02 13048   0.237E+00    0.107E+00
DAV:  19    -0.909120826026E+03    0.55416E-02   -0.17951E-02 13040   0.124E+00    0.819E-01
DAV:  20    -0.909118894096E+03    0.19319E-02   -0.13392E-02 14200   0.628E-01    0.630E-01
DAV:  21    -0.909117688615E+03    0.12055E-02   -0.43461E-03 14008   0.493E-01    0.467E-01
DAV:  22    -0.909115709976E+03    0.19786E-02   -0.24027E-03 13808   0.634E-01    0.169E-01
DAV:  23    -0.909115776016E+03   -0.66040E-04   -0.24353E-03 13336   0.316E-01    0.124E-01
DAV:  24    -0.909115931753E+03   -0.15574E-03   -0.19204E-03 12240   0.156E-01    0.131E-01
DAV:  25    -0.909115973972E+03   -0.42219E-04   -0.45520E-04  9280   0.784E-02    0.142E-01
DAV:  26    -0.909115980173E+03   -0.62014E-05   -0.42743E-05  7632   0.624E-02
   1 F= -.90911598E+03 E0= -.90911598E+03  d E =-.891117E-16  mag=    18.0000

S12, as DFT relaxed it:
P1; a 9.128, b 11.816, c 13.901, α 72.4, β 77.4, γ 78.5
Lu 0.107 0.548 0.076
Lu 0.104 0.847 0.066
Lu 0.942 0.108 0.904
Lu 0.934 0.436 0.903
Cr 0.309 0.918 0.281
Cr 0.306 0.254 0.289
Cr 0.722 0.712 0.682
Cr 0.719 0.046 0.691
Cr 0.513 0.315 0.492
Cr 0.517 0.651 0.482
I 0.438 0.770 0.631
I 0.629 0.841 0.823
I 0.433 0.117 0.644
I 0.015 0.996 0.732
I 0.229 0.365 0.443
I 0.809 0.919 0.549
I 0.422 0.451 0.625
I 0.410 0.811 0.122
I 0.014 0.641 0.727
I 0.803 0.602 0.528
I 0.383 0.128 0.146
I 0.607 0.514 0.350
I 0.236 0.717 0.429
I 0.019 0.334 0.247
I 0.795 0.247 0.545
I 0.588 0.193 0.346
I 0.791 0.595 0.045
I 0.216 0.048 0.421
I 0.594 0.851 0.330
I 0.017 0.955 0.244
I 0.632 0.155 0.848
I 0.804 0.235 0.065
I 0.637 0.508 0.826
I 0.405 0.452 0.139
F 0.123 0.453 0.962
F 0.013 0.285 0.840
F 0.151 0.014 0.950
F 0.040 0.678 0.162
F 0.897 0.941 0.016
F 0.173 0.717 0.979
Lu has 6 I/F at 2.13–3.04 Å; Cr has 6 I at 2.70–2.79 Å.

The relaxation of S12 on the coarser k-mesh, printed by the script:
step   energy/eV  volume/Å³  force/(eV/Å)  pressure/GPa  cycles
   1  -908.80478   1354.412        0.2683         0.855      31
   2  -908.83831   1381.625        0.2818         0.588      45
   3   -908.9012   1388.116          0.11        -0.017      20
   4  -908.89686   1383.903        0.1772        -0.082      45
   5  -908.90352   1379.901        0.0292         0.054      18

VASP's OSZICAR for S12, on the final 3×2×2 k-mesh:
       N       E                     dE             d eps       ncg     rms          rms(c)
DAV:   1     0.911584600100E+04    0.91158E+04   -0.11902E+05 12952   0.333E+03
DAV:   2     0.309176891454E+04   -0.60241E+04   -0.53106E+04 10680   0.152E+03
DAV:   3     0.914885849828E+02   -0.30003E+04   -0.28608E+04 13032   0.750E+02
DAV:   4    -0.781991153477E+03   -0.87348E+03   -0.81682E+03 15038   0.425E+02
DAV:   5    -0.978939242857E+03   -0.19695E+03   -0.18953E+03 15352   0.258E+02
DAV:   6    -0.100912827347E+04   -0.30189E+02   -0.29077E+02 15448   0.757E+01    0.519E+01
DAV:   7    -0.902546924635E+03    0.10658E+03   -0.18101E+02 14144   0.908E+01    0.297E+01
DAV:   8    -0.906643845174E+03   -0.40969E+01   -0.48962E+01 15192   0.361E+01    0.218E+01
DAV:   9    -0.907986124896E+03   -0.13423E+01   -0.16308E+01 14456   0.382E+01    0.138E+01
DAV:  10    -0.908550244636E+03   -0.56412E+00   -0.88620E+00 14920   0.220E+01    0.734E+00
DAV:  11    -0.909001064130E+03   -0.45082E+00   -0.46946E+00 13864   0.155E+01    0.528E+00
DAV:  12    -0.908948399071E+03    0.52665E-01   -0.17789E+00 13912   0.157E+01    0.218E+00
DAV:  13    -0.909086567013E+03   -0.13817E+00   -0.12964E+00 13768   0.680E+00    0.164E+00
DAV:  14    -0.909106718646E+03   -0.20152E-01   -0.35843E-01 14888   0.310E+00    0.162E+00
DAV:  15    -0.909124434321E+03   -0.17716E-01   -0.13222E-01 14888   0.181E+00    0.181E+00
DAV:  16    -0.909115715472E+03    0.87188E-02   -0.31508E-02 13320   0.160E+00    0.158E+00
DAV:  17    -0.909123695977E+03   -0.79805E-02   -0.14024E-01 12840   0.230E+00    0.128E+00
DAV:  18    -0.909115640446E+03    0.80555E-02   -0.42117E-02 12040   0.251E+00    0.877E-01
DAV:  19    -0.909113195745E+03    0.24447E-02   -0.26880E-02 14064   0.895E-01    0.673E-01
DAV:  20    -0.909113861185E+03   -0.66544E-03   -0.93892E-03 13888   0.442E-01    0.611E-01
DAV:  21    -0.909111605224E+03    0.22560E-02   -0.31525E-03 10480   0.677E-01    0.427E-01
DAV:  22    -0.909110014021E+03    0.15912E-02   -0.62938E-03 13488   0.736E-01    0.131E-01
DAV:  23    -0.909110304614E+03   -0.29059E-03   -0.24198E-03 11968   0.367E-01    0.114E-01
DAV:  24    -0.909110249528E+03    0.55086E-04   -0.69251E-04 12392   0.204E-01    0.983E-02
DAV:  25    -0.909110091999E+03    0.15753E-03   -0.61630E-04 11992   0.102E-01    0.691E-02
DAV:  26    -0.909109944998E+03    0.14700E-03   -0.18839E-04  8840   0.893E-02    0.310E-02
DAV:  27    -0.909109939865E+03    0.51330E-05   -0.48960E-05  8008   0.534E-02
   1 F= -.90910994E+03 E0= -.90910994E+03  d E =-.244067E-22  mag=    18.0000

S14, as DFT relaxed it:
P1; a 10.565, b 11.821, c 12.357, α 80.7, β 75.6, γ 68.5
Lu 0.112 0.033 0.119
Lu 0.114 0.356 0.128
Lu 0.269 0.460 0.293
Lu 0.281 0.750 0.297
Cr 0.490 0.837 0.502
Cr 0.490 0.176 0.499
Cr 0.694 0.239 0.702
Cr 0.695 0.571 0.705
Cr 0.898 0.635 0.909
Cr 0.896 0.973 0.905
I 0.347 0.127 0.064
I 0.695 0.196 0.925
I 0.511 0.227 0.272
I 0.695 0.537 0.929
I 0.511 0.849 0.277
I 0.879 0.591 0.139
I 0.696 0.615 0.482
I 0.873 0.953 0.136
I 0.699 0.268 0.478
I 0.683 0.949 0.468
I 0.297 0.066 0.525
I 0.900 0.017 0.680
I 0.903 0.664 0.683
I 0.890 0.347 0.663
I 0.499 0.463 0.743
I 0.274 0.395 0.535
I 0.110 0.414 0.883
I 0.274 0.745 0.539
I 0.100 0.074 0.876
I 0.088 0.746 0.876
I 0.703 0.861 0.938
I 0.490 0.795 0.726
I 0.322 0.786 0.053
I 0.487 0.145 0.724
F 0.016 0.218 0.164
F 0.405 0.563 0.270
F 0.143 0.647 0.322
F 0.136 0.933 0.277
F 0.115 0.375 0.297
F 0.262 0.445 0.124
Lu has 6 I/F at 2.13–3.04 Å; Cr has 6 I at 2.71–2.79 Å.

The relaxation of S14 on the coarser k-mesh, printed by the script:
step   energy/eV  volume/Å³  force/(eV/Å)  pressure/GPa  cycles
   1  -908.97635   1351.447        0.2767         0.807      29
   2  -909.00421   1378.601        0.3106         2.148      30
   3  -908.99419   1412.423         0.274         0.264      53
   4  -909.03601   1393.596        0.2312        -0.253      21
   5  -909.04656   1385.719        0.1715        -0.011      18
   6  -908.84108   1385.719        0.1873        -0.024      26
   7  -908.82693   1413.541        0.2046         -0.22      21
   8  -908.85539   1390.146        0.0526        -0.028      19
   9   -908.8534   1384.111        0.1031         0.055      19
  10  -908.85653   1386.096         0.045         0.031      21
  11  -908.85773   1386.629        0.0238         0.004      19

VASP's OSZICAR for S14, on the final 3×2×2 k-mesh:
       N       E                     dE             d eps       ncg     rms          rms(c)
DAV:   1     0.907384170925E+04    0.90738E+04   -0.11898E+05 13040   0.330E+03
DAV:   2     0.309395073008E+04   -0.59799E+04   -0.52378E+04 10616   0.151E+03
DAV:   3     0.876283187356E+02   -0.30063E+04   -0.28608E+04 13040   0.736E+02
DAV:   4    -0.785998864585E+03   -0.87363E+03   -0.81786E+03 15204   0.417E+02
DAV:   5    -0.980673777973E+03   -0.19467E+03   -0.18707E+03 15456   0.253E+02
DAV:   6    -0.100987274317E+04   -0.29199E+02   -0.28171E+02 15592   0.749E+01    0.515E+01
DAV:   7    -0.903073102310E+03    0.10680E+03   -0.17048E+02 14240   0.892E+01    0.295E+01
DAV:   8    -0.906727294262E+03   -0.36542E+01   -0.46077E+01 15256   0.356E+01    0.217E+01
DAV:   9    -0.908032083558E+03   -0.13048E+01   -0.15820E+01 14584   0.377E+01    0.138E+01
DAV:  10    -0.908550966663E+03   -0.51888E+00   -0.83523E+00 15264   0.216E+01    0.734E+00
DAV:  11    -0.908979097036E+03   -0.42813E+00   -0.44224E+00 13680   0.160E+01    0.516E+00
DAV:  12    -0.908951632282E+03    0.27465E-01   -0.17412E+00 13952   0.154E+01    0.212E+00
DAV:  13    -0.909066018550E+03   -0.11439E+00   -0.10868E+00 13752   0.656E+00    0.160E+00
DAV:  14    -0.909090356626E+03   -0.24338E-01   -0.36457E-01 15048   0.299E+00    0.159E+00
DAV:  15    -0.909107943275E+03   -0.17587E-01   -0.13195E-01 14952   0.182E+00    0.178E+00
DAV:  16    -0.909100065990E+03    0.78773E-02   -0.30991E-02 13104   0.173E+00    0.153E+00
DAV:  17    -0.909109239207E+03   -0.91732E-02   -0.12465E-01 13024   0.211E+00    0.126E+00
DAV:  18    -0.909100645517E+03    0.85937E-02   -0.41737E-02 12376   0.238E+00    0.868E-01
DAV:  19    -0.909098385364E+03    0.22602E-02   -0.23083E-02 14192   0.843E-01    0.673E-01
DAV:  20    -0.909098524730E+03   -0.13937E-03   -0.88471E-03 14520   0.403E-01    0.595E-01
DAV:  21    -0.909096800144E+03    0.17246E-02   -0.18321E-03 12600   0.471E-01    0.433E-01
DAV:  22    -0.909094894893E+03    0.19053E-02   -0.20962E-03 12968   0.842E-01    0.150E-01
DAV:  23    -0.909094779159E+03    0.11573E-03   -0.21325E-03 13896   0.372E-01    0.764E-02
DAV:  24    -0.909094930911E+03   -0.15175E-03   -0.13376E-03 12016   0.165E-01    0.901E-02
DAV:  25    -0.909094909065E+03    0.21846E-04   -0.23572E-04 10120   0.108E-01    0.850E-02
DAV:  26    -0.909094754754E+03    0.15431E-03   -0.83865E-05  8336   0.115E-01    0.535E-02
DAV:  27    -0.909094661005E+03    0.93749E-04   -0.76492E-05  8448   0.180E-01    0.314E-02
DAV:  28    -0.909094641770E+03    0.19235E-04   -0.12628E-04  9800   0.881E-02    0.253E-02
DAV:  29    -0.909094672444E+03   -0.30674E-04   -0.11027E-04  8168   0.530E-02    0.213E-02
DAV:  30    -0.909094675120E+03   -0.26767E-05   -0.27487E-05  7168   0.360E-02
   1 F= -.90909468E+03 E0= -.90909468E+03  d E =-.720169E-45  mag=    18.0000

S19, as DFT relaxed it:
Cm; a 21.096, b 11.902, c 11.262, α 90.0, β 102.1, γ 90.0
Lu 4b 0.494 0.161 0.020
Lu 4b 0.413 0.340 0.181
Cr 4b 0.101 0.833 0.805
Cr 4b 0.307 0.167 0.399
Cr 4b 0.204 0.334 0.600
I 2a 0.010 0.000 0.764
I 4b 0.006 0.674 0.762
I 4b 0.104 0.820 0.052
I 4b 0.108 0.825 0.564
I 2a 0.304 0.500 0.098
I 2a 0.398 0.000 0.447
I 4b 0.301 0.179 0.638
I 4b 0.307 0.169 0.157
I 4b 0.406 0.326 0.441
I 2a 0.113 0.500 0.549
I 2a 0.191 0.000 0.850
I 4b 0.198 0.322 0.839
I 4b 0.210 0.324 0.361
I 2a 0.386 0.000 0.928
I 2a 0.217 0.000 0.358
I 2a 0.294 0.500 0.652
F 2a 0.038 0.500 0.073
F 4b 0.485 0.209 0.199
F 4b 0.424 0.295 0.003
F 2a 0.461 0.500 0.204
Lu has 6 I/F at 2.14–2.99 Å; Cr has 6 I at 2.72–2.78 Å.

The relaxation of S19 on the coarser k-mesh, printed by the script:
step   energy/eV  volume/Å³  force/(eV/Å)  pressure/GPa  cycles
   1  -909.10979   1360.397         0.288         0.706      45
   2  -909.12539   1387.733        0.2925         0.507      50
   3  -909.17368   1386.305        0.0387        -0.068      18
   4  -909.17524    1375.57        0.0426        -0.849      25
   5  -909.12689   1346.825        0.0797         0.337      22
   6  -909.17384    1375.57        0.0273          0.03      26
   7  -909.16433    1403.21        0.0249          -0.2      18
   8  -909.17531   1382.276        0.0137         0.012      20

VASP's OSZICAR for S19, on the final 2×3×3 k-mesh:
       N       E                     dE             d eps       ncg     rms          rms(c)
DAV:   1    -0.909115530117E+03   -0.90912E+03   -0.15683E-04 10431   0.685E-02    0.147E-02
DAV:   2    -0.909115529077E+03    0.10405E-05   -0.95698E-06  6759   0.363E-02    0.110E-02
DAV:   3    -0.909115526314E+03    0.27625E-05   -0.53761E-06  6075   0.374E-02    0.391E-03
DAV:   4    -0.909115526423E+03   -0.10883E-06   -0.72043E-06  6012   0.226E-02    0.338E-03
DAV:   5    -0.909115525323E+03    0.11003E-05   -0.38072E-06  5481   0.231E-02
   1 F= -.90911553E+03 E0= -.90911553E+03  d E =-.109499E-41  mag=    18.0000

S30, as DFT relaxed it:
P-1; a 10.287, b 11.711, c 12.794, α 79.8, β 74.3, γ 67.8
Lu 2i 0.100 0.066 0.595
Lu 2i 0.082 0.372 0.583
Cr 2i 0.296 0.437 0.796
Cr 2i 0.304 0.771 0.802
Cr 2i 0.502 0.831 0.003
I 2i 0.194 0.876 0.432
I 2i 0.424 0.323 0.158
I 2i 0.619 0.393 0.350
I 2i 0.431 0.666 0.166
I 2i 0.982 0.470 0.237
I 2i 0.231 0.917 0.967
I 2i 0.781 0.400 0.051
I 2i 0.415 0.002 0.149
I 2i 0.227 0.270 0.956
I 2i 0.973 0.116 0.225
I 2i 0.375 0.287 0.630
I 2i 0.610 0.062 0.357
F 2i 0.849 0.785 0.511
F 2i 0.121 0.509 0.452
F 2i 0.021 0.224 0.686
Lu has 6 I/F at 2.14–3.02 Å; Cr has 6 I at 2.71–2.78 Å.

The relaxation of S30 on the coarser k-mesh, printed by the script:
step   energy/eV  volume/Å³  force/(eV/Å)  pressure/GPa  cycles
   1  -908.94367   1344.557        0.2737         0.764      30
   2  -908.96342   1371.579        0.2808         0.476      26
   3  -908.99394   1371.287        0.2177        -0.039      19
   4  -908.98323   1366.453        0.2254        -0.131      23
   5  -909.00964   1370.601        0.0144        -0.011      18
   6  -909.00856   1364.928        0.0156         0.131      18
   7  -909.00961   1370.601        0.0136         0.011      28
   8   -908.9889   1343.309        0.0319         0.259      23
   9  -909.00975   1369.111        0.0037         0.002      21

VASP's OSZICAR for S30, on the final 3×2×2 k-mesh:
       N       E                     dE             d eps       ncg     rms          rms(c)
DAV:   1     0.849060268631E+04    0.84906E+04   -0.12631E+05 13210   0.328E+03
DAV:   2     0.277957159517E+04   -0.57110E+04   -0.49789E+04 10080   0.151E+03
DAV:   3    -0.263917201808E+02   -0.28060E+04   -0.26543E+04 13595   0.749E+02
DAV:   4    -0.824583480644E+03   -0.79819E+03   -0.75191E+03 15260   0.403E+02
DAV:   5    -0.986698322745E+03   -0.16211E+03   -0.15613E+03 15550   0.224E+02
DAV:   6    -0.101086275897E+04   -0.24164E+02   -0.23319E+02 15680   0.638E+01    0.513E+01
DAV:   7    -0.903395449706E+03    0.10747E+03   -0.16244E+02 14200   0.893E+01    0.295E+01
DAV:   8    -0.906852675442E+03   -0.34572E+01   -0.43856E+01 15260   0.362E+01    0.218E+01
DAV:   9    -0.908006167421E+03   -0.11535E+01   -0.14403E+01 14890   0.363E+01    0.138E+01
DAV:  10    -0.908515165418E+03   -0.50900E+00   -0.85687E+00 15280   0.232E+01    0.736E+00
DAV:  11    -0.908919451665E+03   -0.40429E+00   -0.43944E+00 13910   0.152E+01    0.521E+00
DAV:  12    -0.908867995711E+03    0.51456E-01   -0.18537E+00 13780   0.147E+01    0.208E+00
DAV:  13    -0.908987469870E+03   -0.11947E+00   -0.10797E+00 13750   0.619E+00    0.154E+00
DAV:  14    -0.909008441036E+03   -0.20971E-01   -0.34049E-01 15170   0.260E+00    0.148E+00
DAV:  15    -0.909020369033E+03   -0.11928E-01   -0.93805E-02 15230   0.153E+00    0.165E+00
DAV:  16    -0.909014899122E+03    0.54699E-02   -0.30513E-02 13910   0.124E+00    0.142E+00
DAV:  17    -0.909025721130E+03   -0.10822E-01   -0.11497E-01 13370   0.198E+00    0.113E+00
DAV:  18    -0.909018645314E+03    0.70758E-02   -0.31542E-02 13240   0.155E+00    0.835E-01
DAV:  19    -0.909015098850E+03    0.35465E-02   -0.11172E-02 14540   0.679E-01    0.656E-01
DAV:  20    -0.909013958971E+03    0.11399E-02   -0.38867E-03 14260   0.391E-01    0.532E-01
DAV:  21    -0.909011116786E+03    0.28422E-02   -0.55614E-03 13230   0.491E-01    0.230E-01
DAV:  22    -0.909010686346E+03    0.43044E-03   -0.22489E-03 13700   0.290E-01    0.116E-01
DAV:  23    -0.909010757641E+03   -0.71295E-04   -0.54855E-04 11920   0.156E-01    0.105E-01
DAV:  24    -0.909010493040E+03    0.26460E-03   -0.29274E-04  8900   0.159E-01    0.548E-02
DAV:  25    -0.909010329978E+03    0.16306E-03   -0.24649E-04  9480   0.684E-02    0.253E-02
DAV:  26    -0.909010343105E+03   -0.13127E-04   -0.67889E-05  8460   0.639E-02    0.219E-02
DAV:  27    -0.909010296158E+03    0.46947E-04   -0.32792E-05  7440   0.500E-02    0.107E-02
DAV:  28    -0.909010269574E+03    0.26584E-04   -0.19923E-05  7000   0.377E-02    0.628E-03
DAV:  29    -0.909010266305E+03    0.32689E-05   -0.67669E-06  6020   0.306E-02
   1 F= -.90901027E+03 E0= -.90901027E+03  d E =-.481027E-15  mag=    18.0000

S793, as DFT relaxed it:
P1; a 6.923, b 12.175, c 14.981, α 82.7, β 84.4, γ 89.9
Lu 0.206 0.000 0.970
Lu 0.418 0.496 0.022
Lu 0.708 0.814 0.967
Lu 0.919 0.308 0.019
Cr 0.337 0.776 0.262
Cr 0.838 0.278 0.273
Cr 0.762 0.196 0.729
Cr 0.264 0.698 0.723
Cr 0.790 0.235 0.500
Cr 0.292 0.735 0.493
I 0.115 0.867 0.610
I 0.125 0.563 0.610
I 0.086 0.211 0.606
I 0.621 0.368 0.618
I 0.960 0.101 0.384
I 0.970 0.409 0.391
I 0.003 0.753 0.381
I 0.465 0.602 0.377
I 0.941 0.343 0.816
I 0.612 0.065 0.614
I 0.588 0.720 0.601
I 0.936 0.670 0.841
I 0.194 0.640 0.149
I 0.463 0.909 0.381
I 0.503 0.260 0.387
I 0.200 0.289 0.174
I 0.409 0.849 0.820
I 0.436 0.525 0.817
I 0.911 0.013 0.821
I 0.439 0.187 0.850
I 0.698 0.145 0.161
I 0.725 0.466 0.170
I 0.189 0.964 0.173
I 0.691 0.797 0.169
F 0.992 0.869 0.993
F 0.631 0.375 0.994
F 0.493 0.937 0.992
F 0.062 0.152 0.996
F 0.577 0.651 0.995
F 0.135 0.438 0.995
Lu has 6 or 7 I/F at 2.13–3.34 Å (uncounted ones from 3.42); Cr has 6 I at 2.69–2.78 Å.

The relaxation of S793 on the coarser k-mesh, printed by the script:
step   energy/eV  volume/Å³  force/(eV/Å)  pressure/GPa  cycles
   1   -908.0371    1208.97        0.1471         1.133      37
   2  -908.11588   1233.308        0.1353         0.594      24
   3  -908.16784   1243.226        0.0433        -0.195      25
   4  -908.15916   1234.402        0.0868         0.161      24
   5  -908.16437   1236.395        0.0364         1.095      18
   6  -908.09281   1244.771         0.477         0.103      21
   7  -908.16049   1239.381         0.128         0.147      24
   8  -908.16464    1238.52        0.1463        -0.509      30
   9  -908.16849   1243.226        0.0331         0.017      23
  10  -908.13687   1268.251        0.0315        -0.476      18
  11   -908.1693   1245.443        0.0425        -0.005      20
  12  -908.16988   1246.256        0.0149        -0.031      20

VASP's OSZICAR for S793, on the final 4×2×2 k-mesh:
       N       E                     dE             d eps       ncg     rms          rms(c)
DAV:   1     0.792916046870E+04    0.79292E+04   -0.13402E+05 19932   0.342E+03
DAV:   2     0.238781968382E+04   -0.55413E+04   -0.48434E+04 14478   0.146E+03
DAV:   3    -0.168614219752E+03   -0.25564E+04   -0.24106E+04 20424   0.710E+02
DAV:   4    -0.869601052980E+03   -0.70099E+03   -0.65879E+03 23322   0.376E+02
DAV:   5    -0.994619296416E+03   -0.12502E+03   -0.12051E+03 23520   0.178E+02
DAV:   6    -0.101312820501E+04   -0.18509E+02   -0.17950E+02 23616   0.599E+01    0.505E+01
DAV:   7    -0.903979361204E+03    0.10915E+03   -0.14092E+02 21504   0.864E+01    0.292E+01
DAV:   8    -0.906634902288E+03   -0.26555E+01   -0.38280E+01 22812   0.362E+01    0.218E+01
DAV:   9    -0.907672772258E+03   -0.10379E+01   -0.13241E+01 22560   0.350E+01    0.135E+01
DAV:  10    -0.908065322341E+03   -0.39255E+00   -0.81074E+00 23400   0.225E+01    0.754E+00
DAV:  11    -0.908374558111E+03   -0.30924E+00   -0.42000E+00 20700   0.152E+01    0.525E+00
DAV:  12    -0.908325899323E+03    0.48659E-01   -0.19109E+00 20328   0.155E+01    0.211E+00
DAV:  13    -0.908437160890E+03   -0.11126E+00   -0.12288E+00 21240   0.705E+00    0.164E+00
DAV:  14    -0.908438200390E+03   -0.10395E-02   -0.25230E-01 22788   0.299E+00    0.142E+00
DAV:  15    -0.908449117681E+03   -0.10917E-01   -0.12556E-01 22560   0.159E+00    0.138E+00
DAV:  16    -0.908451555734E+03   -0.24381E-02   -0.17223E-02 23604   0.638E-01    0.150E+00
DAV:  17    -0.908445876063E+03    0.56797E-02   -0.57246E-02 18636   0.420E+00    0.535E-01
DAV:  18    -0.908448136525E+03   -0.22605E-02   -0.55120E-02 21060   0.107E+00    0.563E-01
DAV:  19    -0.908446382196E+03    0.17543E-02   -0.75556E-03 20340   0.691E-01    0.498E-01
DAV:  20    -0.908445831040E+03    0.55116E-03   -0.47710E-03 20052   0.341E-01    0.426E-01
DAV:  21    -0.908444042871E+03    0.17882E-02   -0.31299E-03 18204   0.568E-01    0.258E-01
DAV:  22    -0.908444081767E+03   -0.38896E-04   -0.65621E-03 21060   0.454E-01    0.205E-01
DAV:  23    -0.908444402435E+03   -0.32067E-03   -0.52503E-03 16728   0.315E-01    0.218E-01
DAV:  24    -0.908444353124E+03    0.49311E-04   -0.88443E-04 14940   0.145E-01    0.210E-01
DAV:  25    -0.908443972770E+03    0.38035E-03   -0.16920E-04 14844   0.171E-01    0.172E-01
DAV:  26    -0.908443614056E+03    0.35871E-03   -0.59812E-04 20268   0.165E-01    0.123E-01
DAV:  27    -0.908443607345E+03    0.67117E-05   -0.12692E-04 13032   0.950E-02    0.120E-01
DAV:  28    -0.908443538614E+03    0.68731E-04   -0.79022E-05 12072   0.799E-02    0.120E-01
DAV:  29    -0.908443440494E+03    0.98119E-04   -0.37449E-05 11340   0.937E-02    0.109E-01
DAV:  30    -0.908443406723E+03    0.33772E-04   -0.21287E-05 10380   0.580E-02    0.973E-02
DAV:  31    -0.908443398711E+03    0.80118E-05   -0.13440E-05  9252   0.567E-02
   1 F= -.90844340E+03 E0= -.90844340E+03  d E =-.650877E-11  mag=    18.0000
